# Powder patterns and thermal motion: Ga2Sb5F21, polymorph S114

DFT here is VASP in r²SCAN+rVV10.

The nominal charges in Ga2Sb5F21 are Ga +3, Sb +3 and F -1.

Conventional cell of polymorph S114 at 300 K, from DFT's static cell and the learned potential's expansion by zero-point and thermal motion together
| Space group | a (Å) | b | c | α (°) | β | γ |
| --- | --- | --- | --- | --- | --- | --- |
| P1 | 4.749 | 11.118 | 17.884 | 72.1 | 84.4 | 80.0 |

Its highest X-ray peaks from 2θ = 3.1° to 70°, simulated for a wavelength of 1.5406 Å and lines 0.12° wide, each given by the reflection that adds the most at its top, and how far the learned potential's own cell would shift that
| h k l | d (Å) | 2θ (°) | Peak's height (highest = 100) | Shift in 2θ (°) |
| --- | --- | --- | --- | --- |
| 0 1 4 | 4.420 | 20.07 | 51 | −0.15 |
| 1 2 1 | 3.905 | 22.75 | 100 | −0.14 |
| 1 −1 1 | 3.870 | 22.96 | 57 | −0.16 |
| 0 1 −4 | 3.586 | 24.81 | 55 | 0.23 |
| 1 0 −3 | 3.525 | 25.25 | 48 | −0.08 |
| 0 3 0 | 3.486 | 25.53 | 96 | −0.14 |

Mean square displacements in S114 at 300 K, in the learned potential (Å²)
| F | Ga | Sb |
| --- | --- | --- |
| 0.0348 | 0.0111 | 0.0194 |

Limits and warnings
Texture, absorption, anomalous scattering and diffuse scattering are left out.
With the force constants interpolated between the supercell's own wave vectors, S114 has imaginary modes down to 0.47i THz, which are left out of any sum that meets them. At q = (0, −1/12, −1/3) in the conventional cell's reciprocal axes, interpolation gives 0.47i THz, and a supercell that holds that wave vector gives 0.20 THz. So that mode is an artefact of the interpolation. False softness tends to overstate the atoms' thermal motion, and makes other values that hang on the lowest modes less sure.
In S114 43% of the rms force at 300 K isn't harmonic, so its values at that temperature and above are rough.
No separate long-range electric term is added to the phonons, so the splitting of longitudinal from transverse optical modes is missing at Γ and rough near it.
